# Ordering by a cluster expansion and Monte Carlo: Cs15Na3Nb2V2AsPO24

DFT here is VASP in r²SCAN+rVV10.

## The cells

The lattice of Cs15Na3Nb2V2AsPO24 (F2), in its primitive cell (Å, degrees and fractional coordinates), with the shared sites' fillings P 0.167, V 0.333, As 0.167, Nb 0.333
P1; a 8.467, b 8.676, c 14.428, α 89.9, β 73.2, γ 89.3
O 0.041 0.530 0.314
O 0.358 0.477 0.698
O 0.534 0.565 0.102
O 0.807 0.311 0.313
O 0.035 0.361 0.763
O 0.315 0.522 0.991
O 0.084 0.677 0.716
O 0.963 0.200 0.000
O 0.745 0.528 0.459
O 0.174 0.458 0.566
O 0.952 0.943 0.893
O 0.752 0.620 0.273
O 0.342 0.920 0.429
O 0.770 0.043 0.554
O 0.194 0.971 0.991
O 0.123 0.979 0.318
O 0.454 0.025 0.686
O 0.866 0.920 0.093
O 0.703 0.804 0.687
O 0.633 0.636 0.905
O 0.364 0.200 0.325
O 0.724 0.103 0.754
O 0.592 0.328 0.964
O 0.460 0.922 0.220
Na 0.666 0.749 0.164
Na 0.837 0.781 0.805
Na 0.832 0.216 0.864
P/V/As/Nb 0.663 0.997 0.671
P/V/As/Nb 0.835 0.499 0.339
P/V/As/Nb 0.161 0.492 0.686
P/V/As/Nb 0.324 0.004 0.323
P/V/As/Nb 0.995 0.007 0.995
P/V/As/Nb 0.517 0.513 0.991
Cs 0.481 0.734 0.547
Cs 0.330 0.244 0.855
Cs 0.659 0.255 0.159
Cs 0.499 0.254 0.508
Cs 0.342 0.756 0.827
Cs 0.380 0.546 0.328
Cs 0.717 0.460 0.699
Cs 0.955 0.540 0.965
Cs 0.017 0.255 0.463
Cs 0.160 0.751 0.156
Cs 0.999 0.746 0.502
Cs 0.155 0.260 0.163
Cs 0.773 0.965 0.330
Cs 0.114 0.035 0.677
Cs 0.551 0.958 0.998

The last line of VASP's OSZICAR on the fine mesh, in eV for the primitive cell
O1, 48 atoms: 1 F= -.76105105E+03 E0= -.76105105E+03  d E =-.237140E-62
O3, 48 atoms: 1 F= -.76103944E+03 E0= -.76103944E+03  d E =-.886109E-62
O5, 48 atoms: 1 F= -.76103279E+03 E0= -.76103279E+03  d E =-.209915E-13
O6, 48 atoms: 1 F= -.76102684E+03 E0= -.76102684E+03  d E =-.114475E-65
O7, 48 atoms: 1 F= -.76101329E+03 E0= -.76101329E+03  d E =-.108597E-17
O8, 48 atoms: 1 F= -.76101243E+03 E0= -.76101243E+03  d E =-.684831E-16
O12, 48 atoms: 1 F= -.76089773E+03 E0= -.76089773E+03  d E =-.105634E-49

Orderings in DFT, in meV per atom from the lowest. Those without an earlier name are named O with their rank
| Ordering | Atoms | Space group | Volume (Å³/atom) | Gap in r²SCAN+rVV10 (eV) | DFT | Predicted with it left out |
| --- | --- | --- | --- | --- | --- | --- |
| O1 | 48 | P1 | 21.03 | 4.135 | 0.00 | 0.31 |
| F2-1 | 48 | P1 | 21.02 | 4.139 | 0.01 | −0.44 |
| O3 | 48 | P1 | 21.02 | 4.188 | 0.24 | −0.35 |
| F1-6 | 48 | P1 | 20.94 | 4.188 | 0.36 | 2.20 |
| O5 | 48 | P1 | 21.06 | 4.172 | 0.38 | 0.98 |
| O6 | 48 | P1 | 20.99 | 4.218 | 0.50 | 0.70 |
| O7 | 48 | P1 | 21.05 | 4.200 | 0.79 | 0.73 |
| O8 | 48 | P1 | 21.04 | 4.149 | 0.80 | 1.54 |
| F2-16 | 48 | P1 | 21.02 | 4.179 | 0.99 | 1.15 |
| F2-38 | 48 | P1 | 21.04 | 4.153 | 1.44 | 2.53 |
| F1-47 | 48 | P1 | 21.06 | 4.231 | 1.46 | 2.32 |
| O12 | 48 | P1 | 21.12 | 4.198 | 3.19 | 1.72 |
| F2-90 | 48 | P1 | 21.09 | 4.097 | 4.55 | 3.87 |
| F1-SQS | 48 | P1 | 21.01 | 3.982 | 5.16 | 3.45 |

## The lowest new orderings as DFT relaxed them

## Every temperature

Canonical Monte Carlo (mchammer), cooling 16 boxes of 12×6×4 cells with 1728 shared sites, for about 56 kept sweeps at each temperature. Energies are from the lowest ordering in DFT, and ± is the standard error over the boxes. Vibrations are left out. The random limit has 3.34 meV per atom (± 0.66 over refits, in its height over the lowest ordering's fitted energy), and an entropy of 0.1662 k per atom, from which the rest is integrated. Its error grows on cooling, and can take it below zero
| T (K) | Energy (meV/atom) | Heat capacity (k per shared site) | Entropy (k/atom) | Free energy (meV/atom) |
| --- | --- | --- | --- | --- |
| 40000 | 3.36 ± 0.00 | 0.000 ± 0.000 | 0.1662 | −569.56 |
| 16000 | 3.34 ± 0.00 | 0.000 ± 0.000 | 0.1662 | −225.82 |
| 9000 | 3.32 ± 0.00 | 0.001 ± 0.000 | 0.1662 | −125.56 |
| 6000 | 3.29 ± 0.00 | 0.001 ± 0.000 | 0.1661 | −82.61 |
| 4000 | 3.25 ± 0.00 | 0.002 ± 0.000 | 0.1660 | −53.98 |
| 3000 | 3.21 ± 0.00 | 0.005 ± 0.000 | 0.1659 | −39.68 |
| 2400 | 3.18 ± 0.00 | 0.008 ± 0.000 | 0.1658 | −31.10 |
| 2000 | 3.14 ± 0.00 | 0.010 ± 0.001 | 0.1655 | −25.39 |
| 1700 | 3.09 ± 0.00 | 0.015 ± 0.001 | 0.1652 | −21.12 |
| 1450 | 3.05 ± 0.00 | 0.021 ± 0.001 | 0.1649 | −17.56 |
| 1200 | 2.98 ± 0.00 | 0.032 ± 0.001 | 0.1643 | −14.01 |
| 1050 | 2.92 ± 0.00 | 0.037 ± 0.003 | 0.1637 | −11.89 |
| 900 | 2.83 ± 0.00 | 0.055 ± 0.003 | 0.1627 | −9.78 |
| 780 | 2.73 ± 0.00 | 0.090 ± 0.005 | 0.1612 | −8.11 |
| 680 | 2.61 ± 0.00 | 0.138 ± 0.006 | 0.1593 | −6.73 |
| 600 | 2.46 ± 0.00 | 0.214 ± 0.010 | 0.1567 | −5.64 |
| 580 | 2.40 ± 0.01 | 0.287 ± 0.014 | 0.1555 | −5.37 |
| 558 | 2.33 ± 0.00 | 0.369 ± 0.020 | 0.1540 | −5.08 |
| 536 | 2.23 ± 0.01 | 0.456 ± 0.026 | 0.1519 | −4.79 |
| 520 | 2.13 ± 0.01 | 0.485 ± 0.024 | 0.1498 | −4.58 |
| 491 | 1.94 ± 0.00 | 0.616 ± 0.031 | 0.1452 | −4.21 |
| 469 | 1.78 ± 0.01 | 0.620 ± 0.032 | 0.1414 | −3.94 |
| 450 | 1.64 ± 0.00 | 0.662 ± 0.022 | 0.1379 | −3.71 |
| 424 | 1.47 ± 0.00 | 0.563 ± 0.020 | 0.1333 | −3.40 |
| 402 | 1.33 ± 0.00 | 0.543 ± 0.022 | 0.1294 | −3.16 |
| 390 | 1.26 ± 0.00 | 0.489 ± 0.019 | 0.1273 | −3.02 |
| 379 | 1.19 ± 0.00 | 0.485 ± 0.026 | 0.1254 | −2.90 |
| 357 | 1.08 ± 0.00 | 0.434 ± 0.015 | 0.1220 | −2.67 |
| 340 | 1.00 ± 0.00 | 0.400 ± 0.021 | 0.1193 | −2.49 |
| 300 | 0.82 ± 0.00 | 0.378 ± 0.023 | 0.1125 | −2.09 |
| 260 | 0.66 ± 0.00 | 0.296 ± 0.019 | 0.1060 | −1.71 |
| 225 | 0.52 ± 0.00 | 0.360 ± 0.035 | 0.0991 | −1.40 |
| 195 | 0.39 ± 0.00 | 0.383 ± 0.046 | 0.0918 | −1.16 |
| 170 | 0.25 ± 0.00 | 0.405 ± 0.034 | 0.0833 | −0.97 |
| 145 | 0.12 ± 0.01 | 0.349 ± 0.037 | 0.0733 | −0.80 |
| 125 | 0.00 ± 0.01 | 0.328 ± 0.043 | 0.0635 | −0.68 |
| 105 | −0.09 ± 0.01 | 0.389 ± 0.049 | 0.0534 | −0.58 |
| 90 | −0.16 ± 0.01 | 0.286 ± 0.039 | 0.0458 | −0.51 |
| 75 | −0.21 ± 0.01 | 0.229 ± 0.026 | 0.0390 | −0.46 |
| 62 | −0.24 ± 0.01 | 0.133 ± 0.014 | 0.0331 | −0.42 |
| 50 | −0.27 ± 0.01 | 0.109 ± 0.027 | 0.0276 | −0.39 |
| 40 | −0.29 ± 0.01 | 0.136 ± 0.020 | 0.0220 | −0.36 |

Order of P/V/As/Nb in those boxes. α is the Warren–Cowley parameter of a shell, with its number of neighbours: negative where unlike neighbours are commoner than by chance. The strongest wave's share of the occupations' variance, and the correlation beyond a quarter of the box along each axis (a root mean square), are near 0 without long-range order. Both leave out the order that comes from each element's preference for kinds of site, which the next table has, so they are also 0 in a crystal that is fully ordered in that way
| T (K) | α at 6.20 Å (11.7) | α at 6.70 Å (0.333) | α at 8.47 Å (2) | α at 8.68 Å (2) | α at 9.01 Å (1) | Strongest wave | Far along a | Far along b | Far along c |
| --- | --- | --- | --- | --- | --- | --- | --- | --- | --- |
| 40000 | −0.001 | 0.001 | 0.001 | 0.001 | 0.000 | 0.012 | 0.02 | 0.02 | 0.02 |
| 16000 | −0.002 | 0.005 | 0.002 | −0.002 | −0.003 | 0.012 | 0.01 | 0.02 | 0.02 |
| 9000 | −0.002 | −0.004 | 0.001 | −0.001 | 0.000 | 0.012 | 0.01 | 0.02 | 0.02 |
| 6000 | −0.002 | 0.001 | 0.001 | −0.001 | 0.000 | 0.012 | 0.02 | 0.02 | 0.02 |
| 4000 | −0.002 | 0.005 | 0.001 | 0.000 | 0.000 | 0.012 | 0.02 | 0.02 | 0.02 |
| 3000 | −0.003 | 0.001 | 0.002 | −0.001 | −0.001 | 0.012 | 0.02 | 0.02 | 0.02 |
| 2400 | −0.004 | 0.001 | 0.001 | 0.003 | 0.001 | 0.012 | 0.02 | 0.02 | 0.01 |
| 2000 | −0.004 | 0.005 | 0.003 | 0.003 | −0.003 | 0.013 | 0.02 | 0.02 | 0.02 |
| 1700 | −0.006 | 0.009 | 0.002 | 0.006 | −0.003 | 0.012 | 0.02 | 0.02 | 0.01 |
| 1450 | −0.007 | 0.007 | 0.001 | 0.007 | −0.005 | 0.012 | 0.02 | 0.01 | 0.02 |
| 1200 | −0.008 | 0.012 | 0.007 | 0.004 | −0.007 | 0.013 | 0.02 | 0.02 | 0.01 |
| 1050 | −0.010 | 0.019 | 0.010 | 0.009 | −0.004 | 0.013 | 0.02 | 0.02 | 0.02 |
| 900 | −0.011 | 0.023 | 0.011 | 0.012 | −0.009 | 0.012 | 0.02 | 0.02 | 0.02 |
| 780 | −0.015 | 0.036 | 0.017 | 0.018 | −0.014 | 0.013 | 0.02 | 0.02 | 0.02 |
| 680 | −0.018 | 0.045 | 0.023 | 0.024 | −0.020 | 0.013 | 0.02 | 0.02 | 0.02 |
| 600 | −0.022 | 0.072 | 0.036 | 0.035 | −0.029 | 0.014 | 0.02 | 0.02 | 0.02 |
| 580 | −0.025 | 0.086 | 0.042 | 0.040 | −0.036 | 0.015 | 0.02 | 0.02 | 0.02 |
| 558 | −0.027 | 0.100 | 0.049 | 0.047 | −0.040 | 0.016 | 0.02 | 0.02 | 0.02 |
| 536 | −0.030 | 0.126 | 0.060 | 0.059 | −0.052 | 0.016 | 0.02 | 0.02 | 0.02 |
| 520 | −0.033 | 0.149 | 0.070 | 0.070 | −0.064 | 0.016 | 0.02 | 0.02 | 0.02 |
| 491 | −0.040 | 0.196 | 0.095 | 0.093 | −0.086 | 0.016 | 0.02 | 0.02 | 0.02 |
| 469 | −0.045 | 0.234 | 0.116 | 0.113 | −0.106 | 0.015 | 0.02 | 0.02 | 0.02 |
| 450 | −0.049 | 0.266 | 0.135 | 0.132 | −0.123 | 0.014 | 0.02 | 0.02 | 0.02 |
| 424 | −0.055 | 0.301 | 0.156 | 0.154 | −0.141 | 0.014 | 0.02 | 0.02 | 0.02 |
| 402 | −0.059 | 0.335 | 0.176 | 0.172 | −0.157 | 0.013 | 0.02 | 0.02 | 0.02 |
| 390 | −0.061 | 0.353 | 0.184 | 0.182 | −0.163 | 0.013 | 0.02 | 0.02 | 0.02 |
| 379 | −0.063 | 0.363 | 0.195 | 0.191 | −0.169 | 0.013 | 0.02 | 0.02 | 0.02 |
| 357 | −0.066 | 0.391 | 0.210 | 0.206 | −0.180 | 0.013 | 0.02 | 0.02 | 0.02 |
| 340 | −0.068 | 0.408 | 0.222 | 0.217 | −0.187 | 0.013 | 0.02 | 0.02 | 0.02 |
| 300 | −0.072 | 0.460 | 0.252 | 0.247 | −0.203 | 0.013 | 0.02 | 0.02 | 0.02 |
| 260 | −0.074 | 0.497 | 0.284 | 0.275 | −0.213 | 0.014 | 0.02 | 0.02 | 0.02 |
| 225 | −0.074 | 0.538 | 0.317 | 0.308 | −0.223 | 0.015 | 0.02 | 0.02 | 0.02 |
| 195 | −0.070 | 0.589 | 0.355 | 0.345 | −0.230 | 0.020 | 0.02 | 0.03 | 0.02 |
| 170 | −0.062 | 0.645 | 0.407 | 0.396 | −0.232 | 0.032 | 0.03 | 0.05 | 0.03 |
| 145 | −0.047 | 0.709 | 0.468 | 0.461 | −0.230 | 0.054 | 0.04 | 0.11 | 0.04 |
| 125 | −0.028 | 0.767 | 0.527 | 0.526 | −0.225 | 0.089 | 0.06 | 0.18 | 0.06 |
| 105 | −0.014 | 0.811 | 0.581 | 0.585 | −0.229 | 0.124 | 0.10 | 0.24 | 0.08 |
| 90 | −0.001 | 0.852 | 0.622 | 0.628 | −0.226 | 0.148 | 0.13 | 0.29 | 0.10 |
| 75 | 0.007 | 0.878 | 0.653 | 0.659 | −0.225 | 0.164 | 0.14 | 0.33 | 0.11 |
| 62 | 0.016 | 0.899 | 0.681 | 0.689 | −0.219 | 0.180 | 0.16 | 0.36 | 0.12 |
| 50 | 0.020 | 0.906 | 0.705 | 0.705 | −0.217 | 0.191 | 0.17 | 0.39 | 0.13 |
| 40 | 0.022 | 0.920 | 0.727 | 0.726 | −0.214 | 0.205 | 0.19 | 0.41 | 0.14 |

The three sizes side by side, as 4×4×2 / 6×6×4 / 12×6×4 cells, with about 2667 / 177 / 56 kept sweeps at each temperature. A larger box whose energy stays above a smaller one's may have fallen out of equilibrium, and its entropy is then too high
| T (K) | Energy (meV/atom) | Heat capacity (k per shared site) | Strongest wave of P/V/As/Nb |
| --- | --- | --- | --- |
| 40000 | 3.35 / 3.36 / 3.36 | 0.00 / 0.00 / 0.00 | 0.09 / 0.02 / 0.01 |
| 16000 | 3.33 / 3.34 / 3.34 | 0.00 / 0.00 / 0.00 | 0.09 / 0.02 / 0.01 |
| 9000 | 3.31 / 3.32 / 3.32 | 0.00 / 0.00 / 0.00 | 0.09 / 0.02 / 0.01 |
| 6000 | 3.29 / 3.29 / 3.29 | 0.00 / 0.00 / 0.00 | 0.09 / 0.02 / 0.01 |
| 4000 | 3.24 / 3.25 / 3.25 | 0.00 / 0.00 / 0.00 | 0.09 / 0.02 / 0.01 |
| 3000 | 3.21 / 3.21 / 3.21 | 0.00 / 0.00 / 0.00 | 0.09 / 0.02 / 0.01 |
| 2400 | 3.17 / 3.17 / 3.18 | 0.01 / 0.01 / 0.01 | 0.09 / 0.02 / 0.01 |
| 2000 | 3.13 / 3.14 / 3.14 | 0.01 / 0.01 / 0.01 | 0.09 / 0.02 / 0.01 |
| 1700 | 3.09 / 3.10 / 3.09 | 0.02 / 0.02 / 0.02 | 0.09 / 0.02 / 0.01 |
| 1450 | 3.04 / 3.04 / 3.05 | 0.02 / 0.02 / 0.02 | 0.09 / 0.02 / 0.01 |
| 1200 | 2.97 / 2.97 / 2.98 | 0.03 / 0.03 / 0.03 | 0.09 / 0.02 / 0.01 |
| 1050 | 2.90 / 2.91 / 2.92 | 0.05 / 0.05 / 0.04 | 0.09 / 0.02 / 0.01 |
| 900 | 2.82 / 2.83 / 2.83 | 0.06 / 0.07 / 0.05 | 0.09 / 0.02 / 0.01 |
| 780 | 2.72 / 2.73 / 2.73 | 0.09 / 0.09 / 0.09 | 0.09 / 0.02 / 0.01 |
| 680 | 2.60 / 2.61 / 2.61 | 0.14 / 0.13 / 0.14 | 0.09 / 0.02 / 0.01 |
| 600 | 2.45 / 2.46 / 2.46 | 0.24 / 0.22 / 0.21 | 0.09 / 0.03 / 0.01 |
| 580 | 2.39 / 2.40 / 2.40 | 0.27 / 0.26 / 0.29 | 0.09 / 0.03 / 0.01 |
| 558 | 2.32 / 2.33 / 2.33 | 0.34 / 0.35 / 0.37 | 0.09 / 0.03 / 0.02 |
| 536 | 2.22 / 2.23 / 2.23 | 0.43 / 0.49 / 0.46 | 0.09 / 0.03 / 0.02 |
| 520 | 2.14 / 2.15 / 2.13 | 0.50 / 0.55 / 0.48 | 0.09 / 0.03 / 0.02 |
| 491 | 1.96 / 1.93 / 1.94 | 0.65 / 0.66 / 0.62 | 0.09 / 0.03 / 0.02 |
| 469 | 1.81 / 1.78 / 1.78 | 0.68 / 0.68 / 0.62 | 0.09 / 0.03 / 0.01 |
| 450 | 1.65 / 1.64 / 1.64 | 0.66 / 0.68 / 0.66 | 0.09 / 0.03 / 0.01 |
| 424 | 1.46 / 1.47 / 1.47 | 0.61 / 0.57 / 0.56 | 0.09 / 0.02 / 0.01 |
| 402 | 1.33 / 1.33 / 1.33 | 0.54 / 0.54 / 0.54 | 0.08 / 0.02 / 0.01 |
| 390 | 1.27 / 1.26 / 1.26 | 0.55 / 0.53 / 0.49 | 0.08 / 0.02 / 0.01 |
| 379 | 1.19 / 1.20 / 1.19 | 0.51 / 0.48 / 0.48 | 0.08 / 0.02 / 0.01 |
| 357 | 1.08 / 1.08 / 1.08 | 0.45 / 0.44 / 0.43 | 0.08 / 0.02 / 0.01 |
| 340 | 1.00 / 1.00 / 1.00 | 0.43 / 0.46 / 0.40 | 0.08 / 0.02 / 0.01 |
| 300 | 0.82 / 0.82 / 0.82 | 0.38 / 0.40 / 0.38 | 0.08 / 0.02 / 0.01 |
| 260 | 0.66 / 0.66 / 0.66 | 0.37 / 0.34 / 0.30 | 0.08 / 0.02 / 0.01 |
| 225 | 0.53 / 0.52 / 0.52 | 0.36 / 0.32 / 0.36 | 0.08 / 0.03 / 0.01 |
| 195 | 0.41 / 0.39 / 0.39 | 0.37 / 0.42 / 0.38 | 0.08 / 0.03 / 0.02 |
| 170 | 0.31 / 0.25 / 0.25 | 0.39 / 0.49 / 0.40 | 0.08 / 0.06 / 0.03 |
| 145 | 0.20 / 0.05 / 0.12 | 0.45 / 0.72 / 0.35 | 0.09 / 0.14 / 0.05 |
| 125 | 0.11 / −0.08 / 0.00 | 0.47 / 0.38 / 0.33 | 0.10 / 0.19 / 0.09 |
| 105 | 0.00 / −0.16 / −0.09 | 0.44 / 0.29 / 0.39 | 0.12 / 0.21 / 0.12 |
| 90 | −0.06 / −0.21 / −0.16 | 0.37 / 0.25 / 0.29 | 0.14 / 0.23 / 0.15 |
| 75 | −0.12 / −0.25 / −0.21 | 0.31 / 0.16 / 0.23 | 0.16 / 0.24 / 0.16 |
| 62 | −0.16 / −0.28 / −0.24 | 0.27 / 0.15 / 0.13 | 0.17 / 0.25 / 0.18 |
| 50 | −0.19 / −0.31 / −0.27 | 0.21 / 0.14 / 0.11 | 0.18 / 0.26 / 0.19 |
| 40 | −0.22 / −0.33 / −0.29 | 0.19 / 0.18 / 0.14 | 0.20 / 0.27 / 0.21 |
